# Thermal conductivity of the lattice: HgXe2F6, polymorph S7

The nominal charges in HgXe2F6 are Hg +2, Xe +2 and F -1.

Thermal conductivity of the lattice of polymorph S7, from three-phonon and isotope scattering in the learned potential (phono3py, relaxation times, with the terms between branches)
| T (K) | Mean over directions (W/(m K)) | Share from coherence between branches |
| --- | --- | --- |
| 100 | 0.957 | 38% |
| 200 | 0.849 | 50% |
| 300 | 0.800 | 55% |
| 600 | 0.658 | 65% |
| 900 | 0.583 | 72% |

At 300 K, in W/(m K)
| Mean | Error bar | Along a | Along b | Along c | Mean with 30 nm grains |
| --- | --- | --- | --- | --- | --- |
| 0.800 | ±0.014 | 0.671 | 0.737 | 0.990 | 0.745 |

Sources of the error bar of S7, added in quadrature
| Source | Arithmetic | Change (W/(m K)) |
| --- | --- | --- |
| Mesh | 0.803 − 0.800 | 0.003 |
| Range of the constants | 0.789 − 0.803 | −0.014 |

Diffusivity κ/C and effusivity √(κC) of S7, from the mean conductivity and the harmonic heat capacity
| T (K) | κ (W/(m K)) | C (MJ/(m³ K)) | Diffusivity (mm²/s) | Effusivity (W √s/(m² K)) |
| --- | --- | --- | --- | --- |
| 100 | 0.957 | 1.34 | 0.716 | 1130 |
| 300 | 0.800 | 2.00 | 0.400 | 1260 |
| 600 | 0.658 | 2.17 | 0.303 | 1200 |

The modes of S7 at 300 K, with medians weighted by the heat carried as particles
| Median frequency (THz) | Speed (km/s) | Lifetime (ps) | Mean free path (nm) |
| --- | --- | --- | --- |
| 6.5 | 1.14 | 2.4 | 3.1 |

Anharmonicity of S7
| T (K) | Width ÷ frequency, capped at 100%, mean by heat capacity | Heat capacity in overdamped modes | Anharmonic share of the rms force |
| --- | --- | --- | --- |
| 100 | 4.0% | 0.0% | 20% |
| 300 | 10.3% | 0.1% | 33% |
| 600 | 19.3% | 0.5% | 58% |

Limits and warnings
The bar is the mean's alone, and covers the mesh and the range of the third-order constants, but those constants weren't tested against DFT for S7. It doesn't cover the harmonic supercell's size, four-phonon scattering, the shift of frequencies with temperature or defects, which may matter more.
The formula for the coherence counts beating within one layer, chain or molecular unit as flow, even where no force joins that unit to the next. So it can overstate the conductivity across weak bonds, and with it the mean, which the bar doesn't cover.
In S7 the modes' widths at 300 K average 10% of their frequencies, counting none as over 100%, and modes wider than their frequency hold 0.1% of the heat capacity. The theory takes the widths to be small, so the value is far rougher than its bar.
With the force constants interpolated between the supercell's own wave vectors, S7 has imaginary modes down to 0.33i THz, which are left out of any sum that meets them. At q = (1/2, 1/2, 0) in the conventional cell's reciprocal axes, interpolation gives 0.33i THz, and a supercell that holds that wave vector gives 0.14i THz. So the potential has a weak instability there, and values that hang on the lowest modes are unsure.
In S7 58% of the rms force at 600 K isn't harmonic, so its values at that temperature and above are rough.
For Hg in S7 42% of the rms force isn't harmonic at 300 K, so that element's motion is rough from there.
No separate long-range electric term is added to the phonons, so the splitting of longitudinal from transverse optical modes is missing at Γ and rough near it.
The values are for a perfect crystal, and assume that the phase survives at each temperature.

Wall time and hardware
The test of anharmonicity, the third-order constants and phono3py's three runs, in the learned potential, for S7 (54 atoms in the cell): 5,264 s on one H100 and 20 CPU cores, both shared with up to five other calculations.




Further known sources of error: the mesh of k-points or wave vectors.